# A search under pressure: Al5N3P2O12

DFT here is VASP in r²SCAN+rVV10.

P1 at 3 GPa, as DFT relaxed it:
P1; a 4.921, b 9.680, c 11.099, α 67.7, β 87.4, γ 82.1
Al 0.817 0.801 0.682
Al 0.903 0.955 0.889
Al 0.266 0.044 0.623
Al 0.342 0.711 0.821
Al 0.829 0.279 0.694
Al 0.966 0.500 0.836
Al 0.926 0.701 0.182
Al 0.889 0.359 0.193
Al 0.289 0.545 0.606
Al 0.345 0.219 0.815
P 0.388 0.345 0.036
P 0.758 0.162 0.479
P 0.409 0.800 0.007
P 0.772 0.681 0.465
N 0.822 0.047 0.184
N 0.877 0.078 0.081
N 0.340 0.951 0.271
N 0.283 0.948 0.369
N 0.315 0.430 0.402
N 0.377 0.439 0.304
O 0.234 0.962 0.948
O 0.674 0.375 0.061
O 0.222 0.288 0.159
O 0.474 0.880 0.705
O 0.997 0.825 0.814
O 0.788 0.800 0.520
O 0.857 0.534 0.191
O 0.165 0.158 0.709
O 0.679 0.113 0.808
O 0.846 0.209 0.339
O 0.465 0.127 0.488
O 0.946 0.016 0.568
O 0.222 0.502 0.948
O 0.713 0.838 0.038
O 0.272 0.731 0.141
O 0.491 0.381 0.697
O 0.002 0.339 0.805
O 0.412 0.237 0.967
O 0.791 0.284 0.530
O 0.156 0.644 0.709
O 0.673 0.623 0.799
O 0.859 0.738 0.323
O 0.480 0.643 0.474
O 0.964 0.537 0.546
Al has 4 to 6 P/O at 1.66–2.57 Å; N has 6 or 7 P/O at 2.65–3.83 Å (unbonded contacts); N–N contacts of 1.10 Å; P–O contacts of 1.50–1.66 Å.

VASP's OSZICAR for P1 at 3 GPa, and the stress from its OUTCAR, to which the script adds a correction for the finite basis (the Pulay stress):
       N       E                     dE             d eps       ncg     rms          rms(c)
DAV:   1    -0.405519361633E+03   -0.40552E+03   -0.83112E+00 10552   0.175E+01    0.497E+00
DAV:   2    -0.405517807743E+03    0.15539E-02   -0.58474E-01 11448   0.407E+00    0.445E+00
DAV:   3    -0.405503022690E+03    0.14785E-01   -0.89133E-02 11848   0.206E+00    0.173E+00
DAV:   4    -0.405499657576E+03    0.33651E-02   -0.23958E-02 11768   0.100E+00    0.320E-01
DAV:   5    -0.405499060294E+03    0.59728E-03   -0.55278E-03 11752   0.433E-01    0.113E-01
DAV:   6    -0.405498819311E+03    0.24098E-03   -0.31486E-04 11184   0.153E-01    0.639E-02
DAV:   7    -0.405498709027E+03    0.11028E-03   -0.24164E-04 10192   0.849E-02    0.241E-02
DAV:   8    -0.405498682264E+03    0.26764E-04   -0.12620E-04 11032   0.779E-02    0.165E-02
DAV:   9    -0.405498683822E+03   -0.15590E-05   -0.59468E-05  8784   0.373E-02
   1 F= -.40549868E+03 E0= -.40549868E+03  d E =-.243269E-11
  in kB      27.25430    27.19809    27.10079     0.01659     0.03686    -0.02208
  external pressure =       27.18 kB  Pullay stress =        0.00 kB

P2 at 3 GPa, as DFT relaxed it:
P1; a 4.887, b 9.657, c 11.029, α 67.5, β 87.2, γ 82.4
Al 0.829 0.795 0.680
Al 0.913 0.963 0.882
Al 0.280 0.050 0.611
Al 0.347 0.717 0.815
Al 0.844 0.289 0.684
Al 0.952 0.487 0.858
Al 0.930 0.707 0.172
Al 0.945 0.366 0.183
Al 0.290 0.544 0.616
Al 0.357 0.218 0.813
P 0.436 0.347 0.029
P 0.767 0.170 0.467
P 0.417 0.813 0.999
P 0.783 0.672 0.466
N 0.844 0.038 0.195
N 0.901 0.078 0.091
N 0.363 0.951 0.270
N 0.305 0.939 0.371
N 0.248 0.425 0.357
N 0.432 0.483 0.338
O 0.245 0.977 0.937
O 0.742 0.378 0.035
O 0.300 0.299 0.164
O 0.484 0.883 0.695
O 0.005 0.832 0.809
O 0.817 0.794 0.516
O 0.867 0.550 0.155
O 0.182 0.169 0.694
O 0.694 0.119 0.800
O 0.860 0.224 0.325
O 0.475 0.131 0.471
O 0.958 0.025 0.554
O 0.252 0.499 0.947
O 0.719 0.852 0.032
O 0.275 0.745 0.134
O 0.507 0.385 0.700
O 0.018 0.340 0.804
O 0.430 0.232 0.970
O 0.781 0.290 0.523
O 0.679 0.624 0.800
O 0.156 0.645 0.713
O 0.861 0.724 0.321
O 0.485 0.640 0.482
O 0.977 0.526 0.547
Al has 3 to 5 P/O at 1.67–2.58 Å; N has 5 to 8 P/O at 2.61–3.79 Å (unbonded contacts); N–N contacts of 1.10 Å; P–O contacts of 1.50–1.65 Å.

VASP's OSZICAR for P2 at 3 GPa, and the stress from its OUTCAR, to which the script adds a correction for the finite basis (the Pulay stress):
       N       E                     dE             d eps       ncg     rms          rms(c)
DAV:   1    -0.405405889651E+03   -0.40541E+03   -0.83248E+00 10584   0.177E+01    0.483E+00
DAV:   2    -0.405407773982E+03   -0.18843E-02   -0.65935E-01 11480   0.442E+00    0.449E+00
DAV:   3    -0.405391691528E+03    0.16082E-01   -0.73487E-02 12016   0.189E+00    0.244E+00
DAV:   4    -0.405385941607E+03    0.57499E-02   -0.21134E-02 11776   0.116E+00    0.196E-01
DAV:   5    -0.405386096695E+03   -0.15509E-03   -0.92895E-03 11488   0.566E-01    0.135E-01
DAV:   6    -0.405385593917E+03    0.50278E-03   -0.12321E-03 11320   0.160E-01    0.110E-01
DAV:   7    -0.405385611394E+03   -0.17477E-04   -0.18433E-04 11656   0.839E-02    0.476E-02
DAV:   8    -0.405385503459E+03    0.10794E-03   -0.11205E-04 10880   0.105E-01    0.384E-02
DAV:   9    -0.405385517650E+03   -0.14192E-04   -0.10472E-04 10584   0.429E-02    0.185E-02
DAV:  10    -0.405385521982E+03   -0.43320E-05   -0.67545E-06  5528   0.204E-02
   1 F= -.40538552E+03 E0= -.40538552E+03  d E =-.168280E-27
  in kB      27.28732    27.34108    27.51301    -0.00277     0.05516    -0.03138
  external pressure =       27.38 kB  Pullay stress =        0.00 kB

P3 at 3 GPa, as DFT relaxed it:
P1; a 4.879, b 9.700, c 10.991, α 67.7, β 87.1, γ 82.9
Al 0.984 0.786 0.687
Al 0.081 0.966 0.879
Al 0.428 0.039 0.624
Al 0.501 0.711 0.823
Al 0.982 0.277 0.697
Al 0.103 0.481 0.865
Al 0.087 0.703 0.176
Al 0.093 0.363 0.192
Al 0.445 0.538 0.622
Al 0.496 0.208 0.826
P 0.582 0.343 0.038
P 0.923 0.169 0.477
P 0.577 0.807 0.006
P 0.945 0.671 0.471
N 0.994 0.034 0.201
N 0.044 0.077 0.096
N 0.507 0.938 0.280
N 0.476 0.945 0.377
N 0.591 0.479 0.352
N 0.407 0.421 0.358
O 0.399 0.967 0.956
O 0.889 0.374 0.043
O 0.446 0.294 0.173
O 0.639 0.874 0.698
O 0.162 0.830 0.811
O 0.990 0.792 0.521
O 0.014 0.545 0.163
O 0.307 0.138 0.723
O 0.826 0.110 0.810
O 0.997 0.221 0.332
O 0.624 0.138 0.490
O 0.110 0.023 0.558
O 0.400 0.493 0.957
O 0.881 0.845 0.035
O 0.441 0.729 0.142
O 0.643 0.372 0.704
O 0.158 0.332 0.812
O 0.573 0.229 0.978
O 0.964 0.287 0.531
O 0.309 0.634 0.724
O 0.831 0.617 0.807
O 0.015 0.722 0.325
O 0.645 0.641 0.492
O 0.135 0.526 0.550
Al has 4 or 5 P/O at 1.67–2.58 Å; N has 5 to 8 P/O at 2.62–3.87 Å (unbonded contacts); N–N contacts of 1.10 Å; P–O contacts of 1.50–1.65 Å.

VASP's OSZICAR for P3 at 3 GPa, and the stress from its OUTCAR, to which the script adds a correction for the finite basis (the Pulay stress):
       N       E                     dE             d eps       ncg     rms          rms(c)
DAV:   1    -0.405391183645E+03   -0.40539E+03   -0.83364E+00 10520   0.176E+01    0.484E+00
DAV:   2    -0.405392006724E+03   -0.82308E-03   -0.62286E-01 11520   0.420E+00    0.448E+00
DAV:   3    -0.405376920526E+03    0.15086E-01   -0.78241E-02 12016   0.192E+00    0.220E+00
DAV:   4    -0.405372520639E+03    0.43999E-02   -0.21430E-02 11776   0.107E+00    0.247E-01
DAV:   5    -0.405372334218E+03    0.18642E-03   -0.70887E-03 11416   0.496E-01    0.120E-01
DAV:   6    -0.405371963751E+03    0.37047E-03   -0.71018E-04 11504   0.147E-01    0.806E-02
DAV:   7    -0.405371934546E+03    0.29205E-04   -0.15340E-04 11120   0.720E-02    0.452E-02
DAV:   8    -0.405371847882E+03    0.86665E-04   -0.66656E-05  8936   0.979E-02    0.368E-02
DAV:   9    -0.405371866267E+03   -0.18385E-04   -0.12579E-04 10768   0.468E-02    0.173E-02
DAV:  10    -0.405371868508E+03   -0.22414E-05   -0.36064E-06  5520   0.165E-02
   1 F= -.40537187E+03 E0= -.40537187E+03  d E =-.296273E-26
  in kB      27.91380    28.10054    27.87071    -0.25545    -0.11075     0.03369
  external pressure =       27.96 kB  Pullay stress =        0.00 kB

S5 at 3 GPa, as DFT relaxed it:
P1; a 7.318, b 8.687, c 9.242, α 82.3, β 72.8, γ 71.6
Al 0.193 0.109 0.301
Al 0.719 0.285 0.046
Al 0.916 0.504 0.358
Al 0.439 0.181 0.969
Al 0.022 0.658 0.630
Al 0.637 0.923 0.137
Al 0.822 0.959 0.838
Al 0.919 0.596 0.002
Al 0.261 0.453 0.171
Al 0.621 0.970 0.641
P 0.107 0.317 0.810
P 0.805 0.065 0.320
P 0.235 0.908 0.609
P 0.562 0.588 0.244
N 0.646 0.429 0.671
N 0.392 0.280 0.461
N 0.303 0.748 0.994
N 0.275 0.879 0.972
N 0.352 0.382 0.534
N 0.526 0.526 0.737
O 0.438 0.886 0.638
O 0.122 0.323 0.300
O 0.669 0.518 0.368
O 0.712 0.509 0.090
O 0.728 0.087 0.490
O 0.731 0.931 0.287
O 0.890 0.308 0.874
O 0.043 0.534 0.810
O 0.395 0.063 0.142
O 0.371 0.542 0.268
O 0.574 0.082 0.799
O 0.733 0.227 0.234
O 0.823 0.830 0.694
O 0.220 0.031 0.477
O 0.022 0.578 0.157
O 0.804 0.800 0.983
O 0.726 0.086 0.002
O 0.188 0.286 0.957
O 0.032 0.014 0.271
O 0.466 0.358 0.031
O 0.226 0.743 0.575
O 0.067 0.976 0.750
O 0.965 0.577 0.498
O 0.519 0.768 0.228
Al has 4 or 5 O at 1.68–2.10 Å; N has 2 to 8 P/O at 2.56–4.28 Å (unbonded contacts); N–N contacts of 1.10 Å; P–O contacts of 1.49–1.79 Å.

VASP's OSZICAR for S5 at 3 GPa, and the stress from its OUTCAR, to which the script adds a correction for the finite basis (the Pulay stress):
       N       E                     dE             d eps       ncg     rms          rms(c)
DAV:   1    -0.404875835253E+03   -0.40488E+03   -0.83034E+00  8488   0.167E+01    0.537E+00
DAV:   2    -0.404858159696E+03    0.17676E-01   -0.34452E-01  9448   0.284E+00    0.438E+00
DAV:   3    -0.404863160906E+03   -0.50012E-02   -0.18434E-01  9424   0.159E+00    0.717E-01
DAV:   4    -0.404851929564E+03    0.11231E-01   -0.51962E-02  9288   0.123E+00    0.617E-01
DAV:   5    -0.404852086038E+03   -0.15647E-03   -0.47018E-03  9272   0.304E-01    0.157E-01
DAV:   6    -0.404851980689E+03    0.10535E-03   -0.54637E-04  9728   0.175E-01    0.143E-01
DAV:   7    -0.404851917771E+03    0.62918E-04   -0.18504E-04  9728   0.672E-02    0.358E-02
DAV:   8    -0.404851924321E+03   -0.65507E-05   -0.22009E-05  4824   0.527E-02
   1 F= -.40485192E+03 E0= -.40485192E+03  d E =-.623263E-21
  in kB      27.34428    27.59253    27.40880     0.00239     0.03970    -0.04254
  external pressure =       27.45 kB  Pullay stress =        0.00 kB

N at 3 GPa, as DFT relaxed it:
P42/mnm; a 3.559, b 3.559, c 4.689, α 90.0, β 90.0, γ 90.0
N 4f 0.891 0.891 0.000
N has 1 neighbours at 1.10 Å.

VASP's OSZICAR for N at 3 GPa, and the stress from its OUTCAR, to which the script adds a correction for the finite basis (the Pulay stress):
       N       E                     dE             d eps       ncg     rms          rms(c)
DAV:   1    -0.359708272871E+02   -0.35971E+02   -0.64804E-01  2888   0.132E+01    0.662E-01
DAV:   2    -0.359668694289E+02    0.39579E-02   -0.14916E-02  3816   0.118E+00    0.346E-01
DAV:   3    -0.359663828286E+02    0.48660E-03   -0.32755E-03  4584   0.634E-01    0.737E-02
DAV:   4    -0.359663969651E+02   -0.14137E-04   -0.88975E-05  4376   0.104E-01    0.255E-02
DAV:   5    -0.359663994442E+02   -0.24791E-05   -0.90244E-06  3760   0.237E-02    0.336E-03
DAV:   6    -0.359663993582E+02    0.86012E-07   -0.36485E-07  3128   0.944E-03
   1 F= -.35966399E+02 E0= -.35966399E+02  d E =-.185797E-13
  in kB      26.97354    26.97354    26.95798     0.00000     0.00000     0.00000
  external pressure =       26.97 kB  Pullay stress =        0.00 kB

AlPO4 at 3 GPa, as DFT relaxed it:
Cmcm; a 5.085, b 7.472, c 5.888, α 90.0, β 90.0, γ 90.0
Al 4b 0.500 0.000 0.500
P 4c 0.500 0.650 0.250
O 8f 0.500 0.240 0.537
O 8g 0.750 0.027 0.250
Al has 6 O at 1.81–1.96 Å; P–O contacts of 1.50–1.57 Å.

VASP's OSZICAR for AlPO4 at 3 GPa, and the stress from its OUTCAR, to which the script adds a correction for the finite basis (the Pulay stress):
       N       E                     dE             d eps       ncg     rms          rms(c)
DAV:   1    -0.111562912377E+03   -0.11156E+03   -0.24388E+00  5576   0.173E+01    0.225E+00
DAV:   2    -0.111557775080E+03    0.51373E-02   -0.93439E-02  6112   0.268E+00    0.181E+00
DAV:   3    -0.111556944093E+03    0.83099E-03   -0.36066E-02  6544   0.116E+00    0.342E-01
DAV:   4    -0.111555640570E+03    0.13035E-02   -0.50956E-03  6264   0.786E-01    0.239E-01
DAV:   5    -0.111555728499E+03   -0.87929E-04   -0.60720E-04  6072   0.178E-01    0.593E-02
DAV:   6    -0.111555708980E+03    0.19519E-04   -0.12067E-04  6520   0.136E-01    0.418E-02
DAV:   7    -0.111555714620E+03   -0.56406E-05   -0.12106E-05  4352   0.383E-02    0.850E-03
DAV:   8    -0.111555714234E+03    0.38662E-06   -0.20063E-06  3448   0.166E-02
   1 F= -.11155571E+03 E0= -.11155571E+03  d E =-.778090E-25
  in kB      27.59433    27.44942    26.93310     0.00000     0.00000     0.00000
  external pressure =       27.33 kB  Pullay stress =        0.00 kB

Al2O3 at 3 GPa, as DFT relaxed it:
R-3c; a 4.733, b 4.733, c 12.912, α 90.0, β 90.0, γ 120.0
Al 12c 0.000 0.000 0.648
O 18e 0.694 0.000 0.750
Al has 6 O at 1.85–1.96 Å.

VASP's OSZICAR for Al2O3 at 3 GPa, and the stress from its OUTCAR, to which the script adds a correction for the finite basis (the Pulay stress):
       N       E                     dE             d eps       ncg     rms          rms(c)
DAV:   1    -0.951162294327E+02   -0.95116E+02   -0.14144E+00  3368   0.102E+01    0.205E+00
DAV:   2    -0.950979732698E+02    0.18256E-01   -0.94770E-02  4352   0.315E+00    0.210E+00
DAV:   3    -0.950961669819E+02    0.18063E-02   -0.14953E-02  4352   0.871E-01    0.113E+00
DAV:   4    -0.950969565106E+02   -0.78953E-03   -0.24666E-03  4144   0.671E-01    0.419E-01
DAV:   5    -0.950969364449E+02    0.20066E-04   -0.88736E-04  4208   0.226E-01    0.225E-02
DAV:   6    -0.950969398864E+02   -0.34415E-05   -0.69667E-05  4240   0.693E-02    0.206E-02
DAV:   7    -0.950969572333E+02   -0.17347E-04   -0.33147E-06  2504   0.297E-02    0.627E-03
DAV:   8    -0.950969529520E+02    0.42813E-05   -0.18019E-06  2048   0.104E-02    0.157E-03
DAV:   9    -0.950969532562E+02   -0.30427E-06   -0.32050E-07  2040   0.941E-03
   1 F= -.95096953E+02 E0= -.95096953E+02  d E =-.155939E-16
  in kB      27.94345    27.94345    27.69866    -0.00000     0.00000    -0.00000
  external pressure =       27.86 kB  Pullay stress =        0.00 kB

P3N5 at 3 GPa, as DFT relaxed it:
P-1; a 4.850, b 5.064, c 6.959, α 76.4, β 84.7, γ 89.9
P 2i 0.610 0.146 0.230
P 2i 0.280 0.657 0.185
P 2i 0.076 0.259 0.469
N 2i 0.525 0.130 0.769
N 2i 0.986 0.600 0.336
N 2i 0.239 0.669 0.963
N 2i 0.633 0.660 0.687
N 2i 0.836 0.071 0.399
N has 2 or 3 P at 1.54–1.83 Å.

VASP's OSZICAR for P3N5 at 3 GPa, and the stress from its OUTCAR, to which the script adds a correction for the finite basis (the Pulay stress):
       N       E                     dE             d eps       ncg     rms          rms(c)
DAV:   1    -0.149968617031E+03   -0.14997E+03   -0.36394E+00  9428   0.174E+01    0.283E+00
DAV:   2    -0.149950185102E+03    0.18432E-01   -0.16016E-01  9300   0.413E+00    0.193E+00
DAV:   3    -0.149953006462E+03   -0.28214E-02   -0.81617E-02 10308   0.186E+00    0.754E-01
DAV:   4    -0.149950904958E+03    0.21015E-02   -0.14341E-02 10924   0.137E+00    0.300E-01
DAV:   5    -0.149950904557E+03    0.40075E-06   -0.20659E-03  8796   0.320E-01    0.703E-02
DAV:   6    -0.149950909026E+03   -0.44684E-05   -0.67325E-04 10244   0.219E-01    0.660E-02
DAV:   7    -0.149950892693E+03    0.16333E-04   -0.10396E-04  9324   0.920E-02    0.275E-02
DAV:   8    -0.149950890604E+03    0.20888E-05   -0.25170E-05  7828   0.371E-02
   1 F= -.14995089E+03 E0= -.14995089E+03  d E =-.576005E-16
  in kB      26.86300    27.00485    26.75428    -0.31904    -0.13961    -0.07606
  external pressure =       26.87 kB  Pullay stress =        0.00 kB
